# More states and competing phases in DFT: Na4Tl2Zn12Ag3Hg3Au36

DFT here is VASP in r²SCAN+rVV10.

ZnAu, as DFT relaxed it:
I41/amd (origin choice 1); a 3.856, b 3.856, c 8.306, α 90.0, β 90.0, γ 90.0
Zn 4a 0.000 0.000 0.000
Au 4b 0.500 0.500 0.000
Zn has 8 Au at 2.73–2.83 Å; Au–Au contacts of 2.83 Å.

The relaxation of ZnAu on the coarser k-mesh, printed by the script:
step   energy/eV  volume/Å³  force/(eV/Å)  pressure/GPa  cycles
   1  -116.71847     61.305             0         1.082      10
   2  -116.73186     61.729             0         0.024      10
   3  -116.73195     61.745             0             0      11

VASP's OSZICAR for ZnAu, on the final 10×10×8 k-mesh:
       N       E                     dE             d eps       ncg     rms          rms(c)
DAV:   1    -0.116796307236E+03   -0.11680E+03   -0.17456E+00 30200   0.389E+01    0.497E+00
DAV:   2    -0.116697993731E+03    0.98314E-01   -0.53313E-01 27848   0.302E+01    0.329E+00
DAV:   3    -0.116701737060E+03   -0.37433E-02   -0.46998E-02 32208   0.867E+00    0.177E+00
DAV:   4    -0.116701560647E+03    0.17641E-03   -0.13020E-02 31744   0.377E+00    0.798E-02
DAV:   5    -0.116701503079E+03    0.57568E-04   -0.10166E-03 31864   0.878E-01    0.429E-02
DAV:   6    -0.116701490287E+03    0.12792E-04   -0.75647E-05 29232   0.135E-01    0.269E-02
DAV:   7    -0.116701465366E+03    0.24921E-04   -0.53159E-06 22360   0.415E-02    0.283E-03
DAV:   8    -0.116701464637E+03    0.72883E-06   -0.16406E-06 14592   0.381E-02
   1 F= -.11670146E+03 E0= -.11669910E+03  d E =-.472510E-02

ZnAu2, as DFT relaxed it:
C2/m; a 14.071, b 2.919, c 9.527, α 90.0, β 132.5, γ 90.0
Zn 4i 0.335 0.500 0.876
Zn 2d 0.000 0.500 0.500
Au 4i 0.819 0.000 0.454
Au 4i 0.034 0.500 0.185
Au 4i 0.851 0.000 0.180
Zn has 8 or 9 Au at 2.68–2.75 Å; Au–Au contacts of 2.92–2.99 Å.

The relaxation of ZnAu2 on the coarser k-mesh, printed by the script:
step   energy/eV  volume/Å³  force/(eV/Å)  pressure/GPa  cycles
   1  -323.65052    141.612        0.1862         2.746      13
   2  -323.69681    143.862        0.0587         0.225      14
   3  -323.69427    144.316        0.0198        -0.237      13
   4  -323.69954    144.121        0.0059        -0.053      13

VASP's OSZICAR for ZnAu2, on the final 12×5×5 k-mesh:
       N       E                     dE             d eps       ncg     rms          rms(c)
DAV:   1    -0.323773154727E+03   -0.32377E+03   -0.36072E+00 42764   0.455E+01    0.917E+00
DAV:   2    -0.323669150642E+03    0.10400E+00   -0.10517E+00 44308   0.307E+01    0.626E+00
DAV:   3    -0.323677940847E+03   -0.87902E-02   -0.13921E-01 46940   0.126E+01    0.206E+00
DAV:   4    -0.323676250909E+03    0.16899E-02   -0.65296E-02 43692   0.761E+00    0.323E-01
DAV:   5    -0.323676561395E+03   -0.31049E-03   -0.10407E-02 51148   0.206E+00    0.105E-01
DAV:   6    -0.323676596228E+03   -0.34833E-04   -0.12665E-03 37716   0.969E-01    0.824E-02
DAV:   7    -0.323676602166E+03   -0.59383E-05   -0.29692E-04 35548   0.397E-01    0.509E-02
DAV:   8    -0.323676572868E+03    0.29299E-04   -0.12782E-04 29956   0.396E-01    0.966E-03
DAV:   9    -0.323676570081E+03    0.27864E-05   -0.41907E-05 28460   0.973E-02    0.870E-03
DAV:  10    -0.323676566315E+03    0.37661E-05   -0.25778E-06 18212   0.272E-02    0.474E-03
DAV:  11    -0.323676559885E+03    0.64298E-05   -0.77101E-07 17516   0.283E-02    0.125E-03
DAV:  12    -0.323676558770E+03    0.11158E-05   -0.10800E-06 17516   0.127E-02
   1 F= -.32367656E+03 E0= -.32366899E+03  d E =-.151300E-01

TlHg3, as DFT relaxed it:
Pm-3m; a 4.726, b 4.726, c 4.726, α 90.0, β 90.0, γ 90.0
Tl 1a 0.000 0.000 0.000
Hg 3c 0.000 0.500 0.500
Tl has 12 neighbours at 3.34 Å; Hg has 12 neighbours at 3.34 Å.

The relaxation of TlHg3 on the coarser k-mesh, printed by the script:
step   energy/eV  volume/Å³  force/(eV/Å)  pressure/GPa  cycles
   1  -198.78121     109.45             0        -1.018       9
   2  -198.79215    107.276             0        -0.417      14
   3  -198.79468    105.549             0         0.121      14

VASP's OSZICAR for TlHg3, on the final 7×7×7 k-mesh:
       N       E                     dE             d eps       ncg     rms          rms(c)
DAV:   1    -0.198830112576E+03   -0.19883E+03   -0.79618E-01  3824   0.104E+01    0.122E+00
DAV:   2    -0.198808231388E+03    0.21881E-01   -0.74132E-02  4320   0.299E+00    0.524E-01
DAV:   3    -0.198806978624E+03    0.12528E-02   -0.86073E-03  4064   0.708E-01    0.162E-01
DAV:   4    -0.198806842636E+03    0.13599E-03   -0.49051E-04  3760   0.263E-01    0.644E-02
DAV:   5    -0.198806787098E+03    0.55538E-04   -0.10021E-04  4016   0.724E-02    0.190E-02
DAV:   6    -0.198806787257E+03   -0.15915E-06   -0.89678E-06  3488   0.261E-02
   1 F= -.19880679E+03 E0= -.19880381E+03  d E =-.596249E-02

TlAu, as DFT relaxed it:
P21/m; a 4.043, b 4.158, c 5.761, α 90.0, β 107.4, γ 90.0
Tl 2e 0.835 0.750 0.705
Au 2e 0.373 0.250 0.827
Tl has 6 Au at 2.93–3.05 Å; Au–Au contacts of 2.85 Å.

The relaxation of TlAu on the coarser k-mesh, printed by the script:
step   energy/eV  volume/Å³  force/(eV/Å)  pressure/GPa  cycles
   1  -204.22892     96.582        0.1319        -2.257       8
   2  -204.24727     94.659        0.1484        -1.337      11
   3  -204.27596     92.841        0.0596        -0.295      11
   4  -204.26662     91.643        0.0499         0.642      10
   5  -204.27905     92.573        0.0209        -0.057      11
   6  -204.27906      92.41        0.0038         0.043      11

VASP's OSZICAR for TlAu, on the final 9×8×6 k-mesh:
       N       E                     dE             d eps       ncg     rms          rms(c)
DAV:   1    -0.204276511497E+03   -0.20428E+03   -0.93207E-01 19680   0.141E+01    0.399E+00
DAV:   2    -0.204246997655E+03    0.29514E-01   -0.10948E-01 24072   0.520E+00    0.304E+00
DAV:   3    -0.204245912777E+03    0.10849E-02   -0.24992E-02 22720   0.220E+00    0.683E-01
DAV:   4    -0.204245443854E+03    0.46892E-03   -0.34206E-03 23520   0.105E+00    0.630E-02
DAV:   5    -0.204245455399E+03   -0.11544E-04   -0.21220E-04 26264   0.256E-01    0.314E-02
DAV:   6    -0.204245464098E+03   -0.86989E-05   -0.19688E-05 20168   0.612E-02    0.781E-03
DAV:   7    -0.204245469275E+03   -0.51774E-05   -0.17500E-06 12168   0.259E-02    0.208E-03
DAV:   8    -0.204245469335E+03   -0.59757E-07   -0.69230E-07 10056   0.122E-02
   1 F= -.20424547E+03 E0= -.20424274E+03  d E =-.545477E-02

Tl3Au, as DFT relaxed it:
Cmcm; a 3.971, b 12.197, c 8.764, α 90.0, β 90.0, γ 90.0
Tl 8f 0.500 0.134 0.054
Tl 4c 0.500 0.442 0.250
Au 4c 0.000 0.250 0.250
Tl has 2 or 3 Au at 2.99–3.07 Å.

The relaxation of Tl3Au on the coarser k-mesh, printed by the script:
step   energy/eV  volume/Å³  force/(eV/Å)  pressure/GPa  cycles
   1  -414.69984    219.205        0.0366        -1.244       9
   2  -414.71901    214.831        0.0488        -0.579      11
   3  -414.73876    212.074        0.0315        -0.036      11
   4  -414.74192    212.524        0.0315        -0.075      11
   5  -414.74281    212.203        0.0102        -0.002      11

VASP's OSZICAR for Tl3Au, on the final 9×6×4 k-mesh:
       N       E                     dE             d eps       ncg     rms          rms(c)
DAV:   1    -0.414766803356E+03   -0.41477E+03   -0.23950E+00 16896   0.221E+01    0.629E+00
DAV:   2    -0.414729212550E+03    0.37591E-01   -0.28499E-01 18608   0.689E+00    0.381E+00
DAV:   3    -0.414728738261E+03    0.47429E-03   -0.96667E-02 19672   0.387E+00    0.440E-01
DAV:   4    -0.414726006989E+03    0.27313E-02   -0.12353E-02 17976   0.175E+00    0.771E-02
DAV:   5    -0.414726110969E+03   -0.10398E-03   -0.15395E-03 16544   0.553E-01    0.302E-02
DAV:   6    -0.414726127562E+03   -0.16593E-04   -0.93902E-05 16200   0.169E-01    0.147E-02
DAV:   7    -0.414726143514E+03   -0.15952E-04   -0.24822E-05 16968   0.722E-02    0.581E-03
DAV:   8    -0.414726146484E+03   -0.29693E-05   -0.20574E-06  8200   0.183E-02    0.196E-03
DAV:   9    -0.414726146625E+03   -0.14110E-06   -0.12869E-06  7504   0.140E-02
   1 F= -.41472615E+03 E0= -.41471826E+03  d E =-.157645E-01

TlHg2Au, as DFT relaxed it:
P21/m; a 4.296, b 8.266, c 5.709, α 90.0, β 108.9, γ 90.0
Tl 2e 0.932 0.750 0.869
Hg 4f 0.390 0.461 0.733
Au 2e 0.825 0.250 0.572
Tl has 3 Au at 3.02–3.41 Å; Hg has 3 Au at 2.89–2.92 Å.

The relaxation of TlHg2Au on the coarser k-mesh, printed by the script:
step   energy/eV  volume/Å³  force/(eV/Å)  pressure/GPa  cycles
   1    -399.133    197.536         0.071        -1.229      10
   2  -399.15361    193.609        0.0743        -0.217      12
   3  -399.17948    192.347        0.0223        -0.045      13
   4  -399.17711    191.829        0.0446          0.05      14
   5   -399.1855    191.885        0.0121         0.093      16
   6   -399.1858    191.803         0.007         0.093      14

VASP's OSZICAR for TlHg2Au, on the final 8×6×4 k-mesh:
       N       E                     dE             d eps       ncg     rms          rms(c)
DAV:   1    -0.399174706620E+03   -0.39917E+03   -0.22319E+00 20184   0.246E+01    0.797E+00
DAV:   2    -0.399130621128E+03    0.44085E-01   -0.33483E-01 23760   0.777E+00    0.401E+00
DAV:   3    -0.399130330872E+03    0.29026E-03   -0.94521E-02 25792   0.252E+00    0.103E+00
DAV:   4    -0.399128681135E+03    0.16497E-02   -0.58486E-03 23608   0.102E+00    0.651E-01
DAV:   5    -0.399128550269E+03    0.13087E-03   -0.17327E-03 23712   0.383E-01    0.135E-01
DAV:   6    -0.399128556934E+03   -0.66651E-05   -0.15290E-04 25680   0.135E-01    0.229E-02
DAV:   7    -0.399128560211E+03   -0.32765E-05   -0.95933E-06 12712   0.395E-02    0.185E-02
DAV:   8    -0.399128563091E+03   -0.28799E-05   -0.25224E-06  9360   0.241E-02    0.970E-03
DAV:   9    -0.399128564695E+03   -0.16038E-05   -0.15725E-06  9144   0.176E-02
   1 F= -.39912856E+03 E0= -.39912270E+03  d E =-.117377E-01

Na3HgAu8, as DFT relaxed it:
R3m; a 5.489, b 5.489, c 27.234, α 90.0, β 90.0, γ 120.0
Na 3a 0.333 0.667 0.042
Na 3a 0.333 0.667 0.168
Na 3a 0.667 0.333 0.332
Hg 3a 0.667 0.333 0.207
Au 3a 0.000 0.000 0.188
Au 9b 0.834 0.166 0.103
Au 9b 0.166 0.332 0.272
Au 3a 0.667 0.333 0.021
Na has 12 Au at 3.19–3.27 Å; Hg has 12 Au at 3.21–3.26 Å; Au–Au contacts of 2.73–2.79 Å.

The relaxation of Na3HgAu8 on the coarser k-mesh, printed by the script:
step   energy/eV  volume/Å³  force/(eV/Å)  pressure/GPa  cycles
   1  -457.24849    242.873        0.0951        -2.153      11
   2   -457.3005    236.816        0.0164         0.068      13
   3  -457.30132    236.882         0.012        -0.014      12
   4  -457.30152    236.887        0.0016         0.022      17

VASP's OSZICAR for Na3HgAu8, on the final 8×7×4 k-mesh:
       N       E                     dE             d eps       ncg     rms          rms(c)
DAV:   1    -0.457337849661E+03   -0.45734E+03   -0.37148E+00 39392   0.179E+01    0.100E+01
DAV:   2    -0.457275488937E+03    0.62361E-01   -0.25525E-01 47416   0.505E+00    0.706E+00
DAV:   3    -0.457275435965E+03    0.52972E-04   -0.10100E-01 48968   0.229E+00    0.938E-01
DAV:   4    -0.457268921835E+03    0.65141E-02   -0.25900E-02 46136   0.154E+00    0.168E-01
DAV:   5    -0.457269107748E+03   -0.18591E-03   -0.11040E-03 47088   0.294E-01    0.773E-02
DAV:   6    -0.457269096261E+03    0.11487E-04   -0.56730E-05 41192   0.834E-02    0.242E-02
DAV:   7    -0.457269094545E+03    0.17158E-05   -0.51467E-06 20560   0.271E-02
   1 F= -.45726909E+03 E0= -.45726252E+03  d E =-.131402E-01

Na3TlAu8, as DFT relaxed it:
R3m; a 5.517, b 5.517, c 27.459, α 90.0, β 90.0, γ 120.0
Na 3a 0.333 0.667 0.042
Na 3a 0.000 0.000 0.001
Na 3a 0.333 0.667 0.166
Tl 3a 0.667 0.333 0.209
Au 9b 0.166 0.834 0.272
Au 9b 0.834 0.166 0.103
Au 3a 0.000 0.000 0.187
Au 3a 0.667 0.333 0.021
Na has 12 Au at 3.23–3.32 Å; Tl has 12 Au at 3.24–3.31 Å; Au–Au contacts of 2.75–2.82 Å.

The relaxation of Na3TlAu8 on the coarser k-mesh, printed by the script:
step   energy/eV  volume/Å³  force/(eV/Å)  pressure/GPa  cycles
   1  -461.02862    246.245        0.0482        -1.665      11
   2  -461.05802    241.265        0.0125         0.013      13
   3    -461.059    241.249        0.0046         0.019      13

VASP's OSZICAR for Na3TlAu8, on the final 7×7×4 k-mesh:
       N       E                     dE             d eps       ncg     rms          rms(c)
DAV:   1    -0.461116993503E+03   -0.46112E+03   -0.34624E+00 18856   0.203E+01    0.109E+01
DAV:   2    -0.461089099590E+03    0.27894E-01   -0.22793E-01 24064   0.536E+00    0.702E+00
DAV:   3    -0.461084582433E+03    0.45172E-02   -0.61867E-02 23568   0.226E+00    0.376E-01
DAV:   4    -0.461082435998E+03    0.21464E-02   -0.81913E-03 21416   0.110E+00    0.154E-01
DAV:   5    -0.461082501407E+03   -0.65408E-04   -0.98274E-04 23712   0.298E-01    0.513E-02
DAV:   6    -0.461082504789E+03   -0.33819E-05   -0.73809E-05 21432   0.942E-02    0.347E-02
DAV:   7    -0.461082493482E+03    0.11307E-04   -0.61496E-06 10168   0.352E-02    0.490E-03
DAV:   8    -0.461082494103E+03   -0.62081E-06   -0.23689E-06  8840   0.206E-02
   1 F= -.46108249E+03 E0= -.46107192E+03  d E =-.211541E-01

NaAu5, as DFT relaxed it:
P6/mmm; a 5.517, b 5.517, c 4.575, α 90.0, β 90.0, γ 120.0
Na 1a 0.000 0.000 0.000
Au 2c 0.667 0.333 0.000
Au 3g 0.500 0.000 0.500
Na has 18 Au at 3.19–3.58 Å; Au–Au contacts of 2.76–2.79 Å.

The relaxation of NaAu5 on the coarser k-mesh, printed by the script:
step   energy/eV  volume/Å³  force/(eV/Å)  pressure/GPa  cycles
   1  -251.39461     124.19             0        -2.444       9
   2  -251.43064     119.97             0         0.357      12
   3   -251.4387    120.721             0        -0.075       9
   4  -251.43878    120.609             0         0.003      12

VASP's OSZICAR for NaAu5, on the final 7×7×7 k-mesh:
       N       E                     dE             d eps       ncg     rms          rms(c)
DAV:   1    -0.251467052499E+03   -0.25147E+03   -0.22229E+00  5792   0.175E+01    0.793E+00
DAV:   2    -0.251423633295E+03    0.43419E-01   -0.17062E-01  7520   0.588E+00    0.566E+00
DAV:   3    -0.251422673065E+03    0.96023E-03   -0.42876E-02  6848   0.193E+00    0.481E-01
DAV:   4    -0.251420598001E+03    0.20751E-02   -0.84356E-03  7104   0.129E+00    0.721E-02
DAV:   5    -0.251420648540E+03   -0.50539E-04   -0.31094E-04  6552   0.269E-01    0.385E-02
DAV:   6    -0.251420650133E+03   -0.15928E-05   -0.21341E-05  6328   0.745E-02    0.144E-02
DAV:   7    -0.251420648007E+03    0.21261E-05   -0.17912E-06  2848   0.348E-02    0.312E-03
DAV:   8    -0.251420647742E+03    0.26499E-06   -0.66167E-07  2816   0.127E-02
   1 F= -.25142065E+03 E0= -.25141696E+03  d E =-.736947E-02

HgAu3, as DFT relaxed it:
Pm-3m; a 4.161, b 4.161, c 4.161, α 90.0, β 90.0, γ 90.0
Hg 1a 0.000 0.000 0.000
Au 3c 0.000 0.500 0.500
Hg has 12 Au at 2.94 Å; Au–Au contacts of 2.94 Å.

The relaxation of HgAu3 on the coarser k-mesh, printed by the script:
step   energy/eV  volume/Å³  force/(eV/Å)  pressure/GPa  cycles
   1   -196.9282      74.22             0        -3.776       9
   2  -196.95401     72.048             0         0.138      11

VASP's OSZICAR for HgAu3, on the final 8×8×8 k-mesh:
       N       E                     dE             d eps       ncg     rms          rms(c)
DAV:   1    -0.196905731199E+03   -0.19691E+03   -0.12085E+00  6640   0.117E+01    0.637E+00
DAV:   2    -0.196870860397E+03    0.34871E-01   -0.92854E-02  8880   0.372E+00    0.468E+00
DAV:   3    -0.196870801609E+03    0.58788E-04   -0.15667E-02  7376   0.108E+00    0.923E-01
DAV:   4    -0.196870417401E+03    0.38421E-03   -0.17075E-03  7696   0.626E-01    0.687E-02
DAV:   5    -0.196870436151E+03   -0.18750E-04   -0.72536E-05  6752   0.944E-02    0.281E-02
DAV:   6    -0.196870448542E+03   -0.12391E-04   -0.66346E-06  5408   0.195E-02    0.106E-02
DAV:   7    -0.196870453730E+03   -0.51871E-05   -0.12031E-06  4048   0.149E-02    0.181E-03
DAV:   8    -0.196870454077E+03   -0.34764E-06   -0.34516E-07  3840   0.838E-03
   1 F= -.19687045E+03 E0= -.19686677E+03  d E =-.737339E-02

NaHg3, as DFT relaxed it:
P63/mmc; a 6.433, b 6.433, c 5.243, α 90.0, β 90.0, γ 120.0
Na 2c 0.667 0.333 0.750
Hg 6h 0.832 0.168 0.250
Na has 12 neighbours at 3.20–3.22 Å; Hg has 12 neighbours at 3.19–3.24 Å.

The relaxation of NaHg3 on the coarser k-mesh, printed by the script:
step   energy/eV  volume/Å³  force/(eV/Å)  pressure/GPa  cycles
   1  -300.45365    196.104        0.0697        -0.994      10
   2  -300.47774    192.207        0.0772         -0.42      10
   3  -300.50015    190.065        0.0309         -0.18      11
   4   -300.5047    187.788        0.0188         0.215      11
   5   -300.5056    188.258        0.0052         0.016       9
   6  -300.50578    187.908         0.001         0.182      11

VASP's OSZICAR for NaHg3, on the final 7×6×6 k-mesh:
       N       E                     dE             d eps       ncg     rms          rms(c)
DAV:   1    -0.300537631116E+03   -0.30054E+03   -0.23154E+00  6120   0.149E+01    0.245E+00
DAV:   2    -0.300468728912E+03    0.68902E-01   -0.30742E-01  6552   0.516E+00    0.129E+00
DAV:   3    -0.300465298547E+03    0.34304E-02   -0.30989E-02  6896   0.119E+00    0.426E-01
DAV:   4    -0.300464621745E+03    0.67680E-03   -0.15276E-03  6024   0.464E-01    0.118E-01
DAV:   5    -0.300464247821E+03    0.37392E-03   -0.30495E-04  7064   0.103E-01    0.358E-02
DAV:   6    -0.300464155676E+03    0.92145E-04   -0.27676E-05  5432   0.462E-02    0.150E-02
DAV:   7    -0.300464132045E+03    0.23630E-04   -0.36897E-06  3408   0.140E-02    0.301E-03
DAV:   8    -0.300464141147E+03   -0.91012E-05   -0.77644E-07  2896   0.968E-03    0.265E-03
DAV:   9    -0.300464139204E+03    0.19426E-05   -0.37599E-07  2896   0.551E-03
   1 F= -.30046414E+03 E0= -.30045714E+03  d E =-.139998E-01

Ag2Au3, as DFT relaxed it:
P4/m; a 6.411, b 6.411, c 4.167, α 90.0, β 90.0, γ 90.0
Ag 4k 0.300 0.100 0.500
Au 1a 0.000 0.000 0.000
Au 4j 0.601 0.199 0.000
Au 1d 0.500 0.500 0.500
Ag has 9 Au at 2.87–2.91 Å; Au–Au contacts of 2.86–2.91 Å.

The relaxation of Ag2Au3 on the coarser k-mesh, printed by the script:
step   energy/eV  volume/Å³  force/(eV/Å)  pressure/GPa  cycles
   1  -372.23024     176.27        0.0384        -3.823      10
   2  -372.29302    170.649        0.0112         0.481      14
   3  -372.29425     171.26        0.0019         -0.02      13

VASP's OSZICAR for Ag2Au3, on the final 8×5×5 k-mesh:
       N       E                     dE             d eps       ncg     rms          rms(c)
DAV:   1    -0.372433290106E+03   -0.37243E+03   -0.38116E+00 11476   0.153E+01    0.793E+00
DAV:   2    -0.372342669661E+03    0.90620E-01   -0.37857E-01 15008   0.729E+00    0.632E+00
DAV:   3    -0.372347091640E+03   -0.44220E-02   -0.13082E-01 15012   0.292E+00    0.124E+00
DAV:   4    -0.372342808701E+03    0.42829E-02   -0.23535E-02 12856   0.205E+00    0.143E-01
DAV:   5    -0.372342947834E+03   -0.13913E-03   -0.18165E-03 13516   0.574E-01    0.530E-02
DAV:   6    -0.372343022083E+03   -0.74249E-04   -0.21041E-04 14144   0.136E-01    0.252E-02
DAV:   7    -0.372343043697E+03   -0.21614E-04   -0.10244E-05  7144   0.409E-02    0.111E-02
DAV:   8    -0.372343046424E+03   -0.27269E-05   -0.35481E-06  4896   0.307E-02
   1 F= -.37234305E+03 E0= -.37233688E+03  d E =-.123363E-01

Further known sources of error: forms, sites, paths or phases that the search missed; the mesh of k-points or wave vectors.
